# A comparison of methods: SrCuHg3Au2I12 (part 1 of 2)

The nominal charges in SrCuHg3Au2I12 are Sr +2, Cu +2, Hg +2, Au +1 and I -1.

VASP's OUTCAR for polymorph S1, relaxed in r2SCAN+D3(BJ)
  FREE ENERGIE OF THE ION-ELECTRON SYSTEM (eV)
  ---------------------------------------------------
  free  energy   TOTEN  =     -1170.71236358 eV
  energy  without entropy=    -1170.71236358  energy(sigma->0) =    -1170.71236358
 Edisp (eV)   -5.54689
  in kB      -4.04384    -1.23116    -0.91778    -0.10897     0.13170    -0.05762
  external pressure =       -2.06 kB  Pullay stress =        0.00 kB
 VOLUME and BASIS-vectors are now :
 -----------------------------------------------------------------------------
  energy-cutoff  :      600.00
  volume of cell :     1462.03
      direct lattice vectors                 reciprocal lattice vectors
     4.442835427  0.006146821  0.005344786     0.225084839 -0.001422022 -0.001151702
     0.098377536 15.582662010 -0.013541313    -0.000078160  0.064166712 -0.008825672
     0.126394605  2.904497104 21.115915658    -0.000057023  0.000041509  0.047352275
  length of vectors
     4.442842894 15.582978432 21.315111379     0.225092277  0.064770869  0.047352327

VASP's OUTCAR for polymorph S1, relaxed in r2SCAN+D4
  FREE ENERGIE OF THE ION-ELECTRON SYSTEM (eV)
  ---------------------------------------------------
  free  energy   TOTEN  =     -1169.49614440 eV
  energy  without entropy=    -1169.49614440  energy(sigma->0) =    -1169.49614440
  Edisp (eV):   -4.26549
  in kB      -3.96382    -1.34777    -1.02951    -0.01902     0.01969    -0.02782
  external pressure =       -2.11 kB  Pullay stress =        0.00 kB
 VOLUME and BASIS-vectors are now :
 -----------------------------------------------------------------------------
  energy-cutoff  :      600.00
  volume of cell :     1484.84
      direct lattice vectors                 reciprocal lattice vectors
     4.453577007  0.009752721  0.001014890     0.224542291 -0.001583925 -0.000923719
     0.111186105 15.734633253  0.047103691    -0.000137175  0.063582112 -0.009043187
     0.108476260  3.015275356 21.198577298    -0.000010445 -0.000141205  0.047193115
  length of vectors
     4.453587801 15.735096590 21.412223893     0.224549778  0.064222138  0.047193328

VASP's OUTCAR for polymorph F1, relaxed in r2SCAN+D3(BJ)
  FREE ENERGIE OF THE ION-ELECTRON SYSTEM (eV)
  ---------------------------------------------------
  free  energy   TOTEN  =     -1170.59578576 eV
  energy  without entropy=    -1170.59578576  energy(sigma->0) =    -1170.59578576
 Edisp (eV)   -5.59489
  in kB      -3.12872    -0.27614    -0.07739     0.03696    -0.01266    -0.07712
  external pressure =       -1.16 kB  Pullay stress =        0.00 kB
 VOLUME and BASIS-vectors are now :
 -----------------------------------------------------------------------------
  energy-cutoff  :      600.00
  volume of cell :     1449.86
      direct lattice vectors                 reciprocal lattice vectors
     4.442281253  0.001963859  0.002041048     0.225111081 -0.000745680 -0.002583015
     0.050592726 15.311107319 -0.010917622    -0.000025685  0.065307203 -0.006934679
     0.252073059  2.263430357 21.314877430    -0.000021569  0.000033522  0.046912283
  length of vectors
     4.442282156 15.311194799 21.436199702     0.225127135  0.065674357  0.046912300

VASP's OUTCAR for polymorph F1, relaxed in r2SCAN+D4
  FREE ENERGIE OF THE ION-ELECTRON SYSTEM (eV)
  ---------------------------------------------------
  free  energy   TOTEN  =     -1169.37440683 eV
  energy  without entropy=    -1169.37440683  energy(sigma->0) =    -1169.37440683
  Edisp (eV):   -4.27653
  in kB      -3.91702    -1.17948    -1.05586     0.07684    -0.06397    -0.05905
  external pressure =       -2.05 kB  Pullay stress =        0.00 kB
 VOLUME and BASIS-vectors are now :
 -----------------------------------------------------------------------------
  energy-cutoff  :      600.00
  volume of cell :     1480.81
      direct lattice vectors                 reciprocal lattice vectors
     4.459145992  0.005586328  0.004262837     0.224261884 -0.000908667 -0.002675105
     0.063229680 15.482711863  0.041637009    -0.000074139  0.064607599 -0.007112734
     0.265502504  2.362358839 21.455413764    -0.000044413 -0.000125199  0.046622618
  length of vectors
     4.459151529 15.482896959 21.586709120     0.224279679  0.064997987  0.046622807

VASP's OUTCAR for polymorph F1, relaxed in r2SCAN+rVV10
  FREE ENERGIE OF THE ION-ELECTRON SYSTEM (eV)
  ---------------------------------------------------
  free  energy   TOTEN  =     -1152.07582908 eV
  energy  without entropy=    -1152.07582908  energy(sigma->0) =    -1152.07582908
  in kB      -4.32387    -1.39549    -1.16646     0.04447     0.12336     0.03344
  external pressure =       -2.30 kB  Pullay stress =        0.00 kB
 VOLUME and BASIS-vectors are now :
 -----------------------------------------------------------------------------
  energy-cutoff  :      600.00
  volume of cell :     1446.45
      direct lattice vectors                 reciprocal lattice vectors
     4.441059915  0.000590982  0.013971769     0.225177129 -0.000615759 -0.001772108
     0.041792315 15.288672715 -0.001952014     0.000013301  0.065406972 -0.006994590
     0.173885799  2.278162600 21.303613039    -0.000147679  0.000006397  0.046940916
  length of vectors
     4.441081932 15.288729960 21.425783291     0.225184944  0.065779909  0.046941149

VASP's OUTCAR for polymorph S2, relaxed in r2SCAN+D3(BJ)
  FREE ENERGIE OF THE ION-ELECTRON SYSTEM (eV)
  ---------------------------------------------------
  free  energy   TOTEN  =     -1170.62274003 eV
  energy  without entropy=    -1170.62274003  energy(sigma->0) =    -1170.62274003
 Edisp (eV)   -5.57429
  in kB      -3.17256    -0.35805    -0.14257     0.00098    -0.03194     0.00308
  external pressure =       -1.22 kB  Pullay stress =        0.00 kB
 VOLUME and BASIS-vectors are now :
 -----------------------------------------------------------------------------
  energy-cutoff  :      600.00
  volume of cell :     1454.17
      direct lattice vectors                 reciprocal lattice vectors
     4.437531651 -0.018294162 -0.020619942     0.225417894  0.005999009  0.009180091
    -0.413907002 15.621217749 -0.044638690     0.000305345  0.064048982  0.008887194
    -0.777488377 -2.909110811 20.992337737     0.000222068  0.000142088  0.047664344
  length of vectors
     4.437617267 15.626764079 21.207207679     0.225684490  0.064663340  0.047665073

VASP's OUTCAR for polymorph S2, relaxed in r2SCAN+D4
  FREE ENERGIE OF THE ION-ELECTRON SYSTEM (eV)
  ---------------------------------------------------
  free  energy   TOTEN  =     -1169.41161814 eV
  energy  without entropy=    -1169.41161814  energy(sigma->0) =    -1169.41161814
  Edisp (eV):   -4.27598
  in kB      -3.69496    -0.94443    -0.69244    -0.00293    -0.01440     0.02306
  external pressure =       -1.78 kB  Pullay stress =        0.00 kB
 VOLUME and BASIS-vectors are now :
 -----------------------------------------------------------------------------
  energy-cutoff  :      600.00
  volume of cell :     1480.32
      direct lattice vectors                 reciprocal lattice vectors
     4.450572279 -0.013230844 -0.013539636     0.224733822  0.005696409  0.008770655
    -0.397121038 15.760716388 -0.060765309     0.000215802  0.063488624  0.008894960
    -0.749288838 -2.956351273 21.119418069     0.000144698  0.000186323  0.047381005
  length of vectors
     4.450612541 15.765835804 21.338492594     0.224977031  0.064109066  0.047381592

VASP's OUTCAR for polymorph S2, relaxed in r2SCAN+rVV10
  FREE ENERGIE OF THE ION-ELECTRON SYSTEM (eV)
  ---------------------------------------------------
  free  energy   TOTEN  =     -1152.11316576 eV
  energy  without entropy=    -1152.11316576  energy(sigma->0) =    -1152.11316576
  in kB      -3.63307    -0.60538    -0.38341    -0.14698     0.00169     0.01457
  external pressure =       -1.54 kB  Pullay stress =        0.00 kB
 VOLUME and BASIS-vectors are now :
 -----------------------------------------------------------------------------
  energy-cutoff  :      600.00
  volume of cell :     1442.62
      direct lattice vectors                 reciprocal lattice vectors
     4.426132916 -0.007905938 -0.014827146     0.225963879  0.004669999  0.007367673
    -0.320930794 15.572195069 -0.027602038     0.000143539  0.064235221  0.008597858
    -0.624816032 -2.801203495 20.938426312     0.000160201  0.000087985  0.047775632
  length of vectors
     4.426164811 15.575526242 21.134210005     0.226132187  0.064808235  0.047775982

VASP's OUTCAR for polymorph F1-1, relaxed in r2SCAN+D3(BJ)
  FREE ENERGIE OF THE ION-ELECTRON SYSTEM (eV)
  ---------------------------------------------------
  free  energy   TOTEN  =     -1170.59015161 eV
  energy  without entropy=    -1170.59015161  energy(sigma->0) =    -1170.59015161
 Edisp (eV)   -5.61633
  in kB      -3.09674    -0.36353    -0.07279    -0.05692    -0.11109     0.03244
  external pressure =       -1.18 kB  Pullay stress =        0.00 kB
 VOLUME and BASIS-vectors are now :
 -----------------------------------------------------------------------------
  energy-cutoff  :      600.00
  volume of cell :     1443.76
      direct lattice vectors                 reciprocal lattice vectors
     4.452523699  0.001322605 -0.003771005     0.224586797 -0.010020074 -0.009338882
     0.674882171 15.130129307 -0.003788809    -0.000027263  0.066092248 -0.009009065
     1.021461448  2.921558600 21.430029930     0.000039515  0.000009922  0.046660254
  length of vectors
     4.452525493 15.145173922 21.652368714     0.225004102  0.066703443  0.046660272

VASP's OUTCAR for polymorph F1-1, relaxed in r2SCAN+D4
  FREE ENERGIE OF THE ION-ELECTRON SYSTEM (eV)
  ---------------------------------------------------
  free  energy   TOTEN  =     -1169.35264155 eV
  energy  without entropy=    -1169.35264155  energy(sigma->0) =    -1169.35264155
  Edisp (eV):   -4.32779
  in kB      -3.67601    -1.04053    -0.75688    -0.11853    -0.22451     0.01951
  external pressure =       -1.82 kB  Pullay stress =        0.00 kB
 VOLUME and BASIS-vectors are now :
 -----------------------------------------------------------------------------
  energy-cutoff  :      600.00
  volume of cell :     1461.81
      direct lattice vectors                 reciprocal lattice vectors
     4.468073029  0.004094433 -0.006090853     0.223806852 -0.010071628 -0.009174233
     0.686616314 15.227033233  0.033618815    -0.000072675  0.065696153 -0.009149610
     1.015759765  2.994394378 21.492321578     0.000063540 -0.000105618  0.046539957
  length of vectors
     4.468079057 15.242542874 21.723674929     0.224221121  0.066330273  0.046540120

VASP's OUTCAR for polymorph S10, relaxed in r2SCAN+D3(BJ)
  FREE ENERGIE OF THE ION-ELECTRON SYSTEM (eV)
  ---------------------------------------------------
  free  energy   TOTEN  =     -1170.60037941 eV
  energy  without entropy=    -1170.60037941  energy(sigma->0) =    -1170.60037941
 Edisp (eV)   -5.63533
  in kB      -3.28849    -0.47780    -0.35285    -0.04642    -0.10077     0.03637
  external pressure =       -1.37 kB  Pullay stress =        0.00 kB
 VOLUME and BASIS-vectors are now :
 -----------------------------------------------------------------------------
  energy-cutoff  :      600.00
  volume of cell :     1439.70
      direct lattice vectors                 reciprocal lattice vectors
     4.461345269 -0.000966128 -0.003786030     0.224137546 -0.009948335 -0.009351757
     0.667518308 15.035485015  0.004050683     0.000006569  0.066511523 -0.009231609
     1.027715211  2.978871658 21.462786243     0.000039537 -0.000014308  0.046592366
  length of vectors
     4.461346980 15.050295902 21.692880588     0.224553033  0.067149128  0.046592385

VASP's OUTCAR for polymorph S10, relaxed in r2SCAN+D4
  FREE ENERGIE OF THE ION-ELECTRON SYSTEM (eV)
  ---------------------------------------------------
  free  energy   TOTEN  =     -1169.36278940 eV
  energy  without entropy=    -1169.36278940  energy(sigma->0) =    -1169.36278940
  Edisp (eV):   -4.34108
  in kB      -3.99079    -1.25924    -1.16951    -0.13573    -0.18737    -0.07866
  external pressure =       -2.14 kB  Pullay stress =        0.00 kB
 VOLUME and BASIS-vectors are now :
 -----------------------------------------------------------------------------
  energy-cutoff  :      600.00
  volume of cell :     1457.85
      direct lattice vectors                 reciprocal lattice vectors
     4.474432807  0.000163271 -0.006913999     0.223478243 -0.009919929 -0.009146499
     0.673283133 15.134592989  0.036084576    -0.000016854  0.066096828 -0.009346073
     1.016507749  3.045145711 21.533892520     0.000071782 -0.000113944  0.046451147
  length of vectors
     4.474438152 15.149604524 21.771879282     0.223885213  0.066754326  0.046451342

VASP's OUTCAR for polymorph S10, relaxed in r2SCAN+rVV10
  FREE ENERGIE OF THE ION-ELECTRON SYSTEM (eV)
  ---------------------------------------------------
  free  energy   TOTEN  =     -1152.10480361 eV
  energy  without entropy=    -1152.10480361  energy(sigma->0) =    -1152.10480361
  in kB      -3.49191    -0.54052    -0.39838    -0.03997    -0.07257     0.04550
  external pressure =       -1.48 kB  Pullay stress =        0.00 kB
 VOLUME and BASIS-vectors are now :
 -----------------------------------------------------------------------------
  energy-cutoff  :      600.00
  volume of cell :     1429.10
      direct lattice vectors                 reciprocal lattice vectors
     4.455912005  0.001604928  0.008573606     0.224442112 -0.009957055 -0.009135279
     0.664559491 14.981293249 -0.001579663    -0.000006249  0.066749214 -0.009247343
     1.003012173  2.966168350 21.409731866    -0.000089879  0.000008912  0.046710707
  length of vectors
     4.455920542 14.996025781 21.637486145     0.224848522  0.067386727  0.046710794

VASP's OUTCAR for polymorph S11, relaxed in r2SCAN+D3(BJ)
  FREE ENERGIE OF THE ION-ELECTRON SYSTEM (eV)
  ---------------------------------------------------
  free  energy   TOTEN  =     -1170.57539430 eV
  energy  without entropy=    -1170.57539430  energy(sigma->0) =    -1170.57539430
 Edisp (eV)   -5.42941
  in kB      -3.03134    -0.30574     0.14123    -0.02789    -0.06464    -0.12356
  external pressure =       -1.07 kB  Pullay stress =        0.00 kB
 VOLUME and BASIS-vectors are now :
 -----------------------------------------------------------------------------
  energy-cutoff  :      600.00
  volume of cell :     1494.30
      direct lattice vectors                 reciprocal lattice vectors
     4.408141903  0.000000000  0.000000000     0.226852951 -0.000936288 -0.022637549
     0.067596808 16.378012643 -0.000000000     0.000000000  0.061057469 -0.014858600
     2.086202178  5.036874619 20.697698209    -0.000000000  0.000000000  0.048314551
  length of vectors
     4.408141903 16.378152139 21.403669232     0.227981571  0.062839418  0.048314551

VASP's OUTCAR for polymorph S11, relaxed in r2SCAN+D4
  FREE ENERGIE OF THE ION-ELECTRON SYSTEM (eV)
  ---------------------------------------------------
  free  energy   TOTEN  =     -1169.40388851 eV
  energy  without entropy=    -1169.40388851  energy(sigma->0) =    -1169.40388851
  Edisp (eV):   -4.16389
  in kB      -2.90224    -0.32312    -0.02739    -0.03830    -0.00571    -0.03580
  external pressure =       -1.08 kB  Pullay stress =        0.00 kB
 VOLUME and BASIS-vectors are now :
 -----------------------------------------------------------------------------
  energy-cutoff  :      600.00
  volume of cell :     1527.58
      direct lattice vectors                 reciprocal lattice vectors
     4.430533929  0.002243387  0.013738939     0.225775550 -0.000427457 -0.022219697
     0.030753690 16.567240756 -0.006226527     0.000015287  0.060354496 -0.014784885
     2.058235067  5.098659663 20.815752005    -0.000149013  0.000018336  0.048050785
  length of vectors
     4.430555799 16.567270470 21.529704909     0.226866693  0.062139024  0.048051019

VASP's OUTCAR for polymorph S11, relaxed in r2SCAN+rVV10
  FREE ENERGIE OF THE ION-ELECTRON SYSTEM (eV)
  ---------------------------------------------------
  free  energy   TOTEN  =     -1152.04180108 eV
  energy  without entropy=    -1152.04180108  energy(sigma->0) =    -1152.04180108
  in kB      -3.39622    -0.63680    -0.15560    -0.00424    -0.10302     0.00636
  external pressure =       -1.40 kB  Pullay stress =        0.00 kB
 VOLUME and BASIS-vectors are now :
 -----------------------------------------------------------------------------
  energy-cutoff  :      600.00
  volume of cell :     1482.19
      direct lattice vectors                 reciprocal lattice vectors
     4.402071738  0.020687282 -0.003587777     0.227179779  0.000750478  0.021520469
    -0.054382758 16.317383539  0.005057033    -0.000275788  0.061278781  0.014954164
    -1.938002680 -5.044221100 20.634335947     0.000039568 -0.000014888  0.048462989
  length of vectors
     4.402121809 16.317474946 21.330162702     0.228198041  0.063077667  0.048463007

VASP's OUTCAR for polymorph S34, relaxed in r2SCAN+D3(BJ)
  FREE ENERGIE OF THE ION-ELECTRON SYSTEM (eV)
  ---------------------------------------------------
  free  energy   TOTEN  =     -1170.60082061 eV
  energy  without entropy=    -1170.60082061  energy(sigma->0) =    -1170.60082061
 Edisp (eV)   -5.44503
  in kB      -3.71822    -1.08512    -0.66463     0.02036    -0.00156     0.07583
  external pressure =       -1.82 kB  Pullay stress =        0.00 kB
 VOLUME and BASIS-vectors are now :
 -----------------------------------------------------------------------------
  energy-cutoff  :      600.00
  volume of cell :     1490.42
      direct lattice vectors                 reciprocal lattice vectors
     4.424980442 -0.001424334 -0.003719278     0.226006724  0.008601010  0.016960476
    -0.629768821 16.530840686  0.008847809     0.000032283  0.060486062  0.015244700
    -1.333557966 -5.134287224 20.374022576     0.000041244 -0.000024697  0.049078585
  length of vectors
     4.424982234 16.542834728 21.053267634     0.226805366  0.062377605  0.049078609

VASP's OUTCAR for polymorph S34, relaxed in r2SCAN+D4
  FREE ENERGIE OF THE ION-ELECTRON SYSTEM (eV)
  ---------------------------------------------------
  free  energy   TOTEN  =     -1169.42355909 eV
  energy  without entropy=    -1169.42355909  energy(sigma->0) =    -1169.42355909
  Edisp (eV):   -4.20923
  in kB      -3.26458    -0.69573    -0.33413     0.00711    -0.00597     0.08592
  external pressure =       -1.43 kB  Pullay stress =        0.00 kB
 VOLUME and BASIS-vectors are now :
 -----------------------------------------------------------------------------
  energy-cutoff  :      600.00
  volume of cell :     1511.25
      direct lattice vectors                 reciprocal lattice vectors
     4.437343717 -0.004066360 -0.009681646     0.225405539  0.008676896  0.017204587
    -0.641363773 16.655247498  0.002969509     0.000088218  0.060041822  0.015214358
    -1.361610664 -5.180397998 20.451776431     0.000106692 -0.000004610  0.048901443
  length of vectors
     4.437356143 16.667592073 21.141562530     0.226227636  0.061939526  0.048901560

VASP's OUTCAR for polymorph S34, relaxed in r2SCAN+rVV10
  FREE ENERGIE OF THE ION-ELECTRON SYSTEM (eV)
  ---------------------------------------------------
  free  energy   TOTEN  =     -1152.08646677 eV
  energy  without entropy=    -1152.08646677  energy(sigma->0) =    -1152.08646677
  in kB      -3.66421    -0.86780    -0.45686    -0.02064    -0.03036     0.13522
  external pressure =       -1.66 kB  Pullay stress =        0.00 kB
 VOLUME and BASIS-vectors are now :
 -----------------------------------------------------------------------------
  energy-cutoff  :      600.00
  volume of cell :     1478.14
      direct lattice vectors                 reciprocal lattice vectors
     4.416746827 -0.001502063  0.000431793     0.226412234  0.008510671  0.016830944
    -0.617694969 16.467107912 -0.017375326     0.000019167  0.060743928  0.015250317
    -1.319367673 -5.103326857 20.328849536    -0.000004793  0.000051738  0.049203852
  length of vectors
     4.416747104 16.478698127 21.001114245     0.227196417  0.062629046  0.049203880

VASP's OUTCAR for polymorph S46, relaxed in r2SCAN+D3(BJ)
  FREE ENERGIE OF THE ION-ELECTRON SYSTEM (eV)
  ---------------------------------------------------
  free  energy   TOTEN  =     -1170.55087579 eV
  energy  without entropy=    -1170.55087579  energy(sigma->0) =    -1170.55087579
 Edisp (eV)   -5.43930
  in kB      -3.73515    -0.59720    -0.64021     0.01783    -0.00528     0.06154
  external pressure =       -1.66 kB  Pullay stress =        0.00 kB
 VOLUME and BASIS-vectors are now :
 -----------------------------------------------------------------------------
  energy-cutoff  :      600.00
  volume of cell :     1491.02
      direct lattice vectors                 reciprocal lattice vectors
     4.419885037 -0.002478014 -0.003921820     0.226271264  0.000524462  0.023375736
    -0.040104703 16.163182114  0.025563383     0.000048411  0.061844639  0.015482386
    -2.143409407 -5.221688718 20.864820831     0.000042471 -0.000075673  0.047912987
  length of vectors
     4.419887472 16.163252084 21.614832529     0.227476120  0.063753164  0.047913066

VASP's OUTCAR for polymorph S46, relaxed in r2SCAN+D4
  FREE ENERGIE OF THE ION-ELECTRON SYSTEM (eV)
  ---------------------------------------------------
  free  energy   TOTEN  =     -1169.38066195 eV
  energy  without entropy=    -1169.38066195  energy(sigma->0) =    -1169.38066195
  Edisp (eV):   -4.22345
  in kB      -2.70095     0.13251     0.28518     0.03730    -0.01738     0.05493
  external pressure =       -0.76 kB  Pullay stress =        0.00 kB
 VOLUME and BASIS-vectors are now :
 -----------------------------------------------------------------------------
  energy-cutoff  :      600.00
  volume of cell :     1504.68
      direct lattice vectors                 reciprocal lattice vectors
     4.425088077 -0.006519890 -0.002506325     0.225998412  0.000701858  0.023261294
    -0.054905485 16.263735488  0.042719913     0.000099252  0.061446398  0.015390697
    -2.134426420 -5.230230733 20.895133913     0.000026905 -0.000125542  0.047829357
  length of vectors
     4.425093590 16.263884273 21.645269943     0.227193447  0.063344638  0.047829529

VASP's OUTCAR for polymorph S46, relaxed in r2SCAN+rVV10
  FREE ENERGIE OF THE ION-ELECTRON SYSTEM (eV)
  ---------------------------------------------------
  free  energy   TOTEN  =     -1152.03038827 eV
  energy  without entropy=    -1152.03038827  energy(sigma->0) =    -1152.03038827
  in kB      -2.33402     0.67505     0.51730     0.01434    -0.03562     0.09673
  external pressure =       -0.38 kB  Pullay stress =        0.00 kB
 VOLUME and BASIS-vectors are now :
 -----------------------------------------------------------------------------
  energy-cutoff  :      600.00
  volume of cell :     1473.12
      direct lattice vectors                 reciprocal lattice vectors
     4.403134835  0.002308613 -0.018979414     0.227206530  0.000737936  0.022271019
    -0.039912257 16.083481095 -0.125735154     0.000032624  0.062294081  0.015145837
    -2.027273854 -5.068282664 20.849963078     0.000207019  0.000376335  0.048073325
  length of vectors
     4.403176345 16.084022085 21.552686347     0.228296628  0.064108891  0.048075244

VASP's OUTCAR for polymorph S44, relaxed in r2SCAN+D3(BJ)
  FREE ENERGIE OF THE ION-ELECTRON SYSTEM (eV)
  ---------------------------------------------------
  free  energy   TOTEN  =     -1170.55320160 eV
  energy  without entropy=    -1170.55320160  energy(sigma->0) =    -1170.55320160
 Edisp (eV)   -5.44219
  in kB      -3.62204    -0.58513    -0.52774    -0.09007     0.07527     0.04026
  external pressure =       -1.58 kB  Pullay stress =        0.00 kB
 VOLUME and BASIS-vectors are now :
 -----------------------------------------------------------------------------
  energy-cutoff  :      600.00
  volume of cell :     1489.57
      direct lattice vectors                 reciprocal lattice vectors
     4.422142255  0.000867115  0.000461624     0.226137228 -0.000238238 -0.023363678
     0.015873837 16.096095307 -0.010487654    -0.000010576  0.062116866 -0.015367245
     2.167232493  5.176777704 20.923873393    -0.000004994  0.000031140  0.047785111
  length of vectors
     4.422142364 16.096106551 21.663434674     0.227341074  0.063989510  0.047785122

VASP's OUTCAR for polymorph S44, relaxed in r2SCAN+D4
  FREE ENERGIE OF THE ION-ELECTRON SYSTEM (eV)
  ---------------------------------------------------
  free  energy   TOTEN  =     -1169.37234221 eV
  energy  without entropy=    -1169.37234221  energy(sigma->0) =    -1169.37234221
  Edisp (eV):   -4.16659
  in kB      -3.68160    -0.86335    -0.51927    -0.18815    -0.03295     0.12069
  external pressure =       -1.69 kB  Pullay stress =        0.00 kB
 VOLUME and BASIS-vectors are now :
 -----------------------------------------------------------------------------
  energy-cutoff  :      600.00
  volume of cell :     1525.57
      direct lattice vectors                 reciprocal lattice vectors
     4.443061479  0.003159606  0.001010023     0.225075589 -0.000379153 -0.023249328
     0.024271162 16.307479660 -0.030976601    -0.000040133  0.061292748 -0.015196380
     2.182753284  5.219389524 21.046007315    -0.000010861  0.000090232  0.047493700
  length of vectors
     4.443062717 16.307527142 21.793137975     0.226273498  0.063148496  0.047493787

VASP's OUTCAR for polymorph S44, relaxed in r2SCAN+rVV10
  FREE ENERGIE OF THE ION-ELECTRON SYSTEM (eV)
  ---------------------------------------------------
  free  energy   TOTEN  =     -1152.02686212 eV
  energy  without entropy=    -1152.02686212  energy(sigma->0) =    -1152.02686212
  in kB      -3.93041    -0.77707    -0.95228     0.06203     0.03713    -0.14996
  external pressure =       -1.89 kB  Pullay stress =        0.00 kB
 VOLUME and BASIS-vectors are now :
 -----------------------------------------------------------------------------
  energy-cutoff  :      600.00
  volume of cell :     1481.20
      direct lattice vectors                 reciprocal lattice vectors
     4.414919712 -0.005306392  0.018487388     0.226603189 -0.000034213 -0.023533145
     0.006435152 16.055941785  0.038622075     0.000138891  0.062318941 -0.015280962
     2.173037389  5.124115892 20.916961719    -0.000200539 -0.000115038  0.047857106
  length of vectors
     4.414961609 16.055989527 21.644813298     0.227821894  0.064165236  0.047857664

VASP's OUTCAR for polymorph S12, relaxed in r2SCAN+D3(BJ)
  FREE ENERGIE OF THE ION-ELECTRON SYSTEM (eV)
  ---------------------------------------------------
  free  energy   TOTEN  =     -1170.58438267 eV
  energy  without entropy=    -1170.58438267  energy(sigma->0) =    -1170.58438267
 Edisp (eV)   -5.48905
  in kB      -5.30481    -2.43460    -2.26321     0.06143     0.07107    -0.03943
  external pressure =       -3.33 kB  Pullay stress =        0.00 kB
 VOLUME and BASIS-vectors are now :
 -----------------------------------------------------------------------------
  energy-cutoff  :      600.00
  volume of cell :     1477.84
      direct lattice vectors                 reciprocal lattice vectors
     4.417398883  0.000408757  0.001833771     0.226367899  0.005489058  0.022059988
    -0.392506956 16.136701502  0.012497139    -0.000012371  0.061957849  0.015989946
    -1.890192749 -5.349626220 20.727271884    -0.000020020 -0.000037842  0.048234023
  length of vectors
     4.417399282 16.141479277 21.489791276     0.227506480  0.063987917  0.048234042

VASP's OUTCAR for polymorph S12, relaxed in r2SCAN+D4
  FREE ENERGIE OF THE ION-ELECTRON SYSTEM (eV)
  ---------------------------------------------------
  free  energy   TOTEN  =     -1169.40068871 eV
  energy  without entropy=    -1169.40068871  energy(sigma->0) =    -1169.40068871
  Edisp (eV):   -4.23902
  in kB      -4.35257    -1.43957    -1.20433    -0.01887     0.05793    -0.03725
  external pressure =       -2.33 kB  Pullay stress =        0.00 kB
 VOLUME and BASIS-vectors are now :
 -----------------------------------------------------------------------------
  energy-cutoff  :      600.00
  volume of cell :     1498.88
      direct lattice vectors                 reciprocal lattice vectors
     4.428111081  0.005924120 -0.000024726     0.225823124  0.005176759  0.022079621
    -0.373373230 16.268548427  0.004436087    -0.000082137  0.061462061  0.015965055
    -1.910186309 -5.406586751 20.804380212     0.000000286 -0.000013099  0.048063423
  length of vectors
     4.428115044 16.272833041 21.580135033     0.226959009  0.063501769  0.048063425

VASP's OUTCAR for polymorph S12, relaxed in r2SCAN+rVV10
  FREE ENERGIE OF THE ION-ELECTRON SYSTEM (eV)
  ---------------------------------------------------
  free  energy   TOTEN  =     -1152.07464663 eV
  energy  without entropy=    -1152.07464663  energy(sigma->0) =    -1152.07464663
  in kB      -3.70014    -0.46768    -0.39601    -0.02927     0.05211     0.00008
  external pressure =       -1.52 kB  Pullay stress =        0.00 kB
 VOLUME and BASIS-vectors are now :
 -----------------------------------------------------------------------------
  energy-cutoff  :      600.00
  volume of cell :     1461.93
      direct lattice vectors                 reciprocal lattice vectors
     4.407750863 -0.019659832  0.014509950     0.226818367  0.004673465  0.022951592
    -0.321218062 16.056365737 -0.095013568     0.000226435  0.062378220  0.015732257
    -1.985524299 -5.209092352 20.682569535    -0.000158085  0.000283280  0.048406062
  length of vectors
     4.407818589 16.059859566 21.420682352     0.228024535  0.064331932  0.048407149

VASP's OUTCAR for polymorph S5, relaxed in r2SCAN+D3(BJ)
  FREE ENERGIE OF THE ION-ELECTRON SYSTEM (eV)
  ---------------------------------------------------
  free  energy   TOTEN  =     -1170.59005226 eV
  energy  without entropy=    -1170.59005226  energy(sigma->0) =    -1170.59005226
 Edisp (eV)   -5.52892
  in kB      -3.49695    -0.37827    -0.27880    -0.01352    -0.09431     0.04561
  external pressure =       -1.38 kB  Pullay stress =        0.00 kB
 VOLUME and BASIS-vectors are now :
 -----------------------------------------------------------------------------
  energy-cutoff  :      600.00
  volume of cell :     1468.18
      direct lattice vectors                 reciprocal lattice vectors
     4.412343110  0.000136116 -0.005105291     0.226660339  0.000806361  0.020232584
    -0.061217349 16.262694318  0.037658907     0.000017287  0.061452100  0.016578869
    -1.805811027 -5.516570036 20.449888699     0.000056554 -0.000112964  0.048874542
  length of vectors
     4.412346065 16.262853140 21.257738502     0.227562995  0.063649193  0.048874706

VASP's OUTCAR for polymorph S5, relaxed in r2SCAN+D4
  FREE ENERGIE OF THE ION-ELECTRON SYSTEM (eV)
  ---------------------------------------------------
  free  energy   TOTEN  =     -1169.39654965 eV
  energy  without entropy=    -1169.39654965  energy(sigma->0) =    -1169.39654965
  Edisp (eV):   -4.23806
  in kB      -3.43289    -0.61599    -0.39965    -0.00964    -0.01245     0.00685
  external pressure =       -1.48 kB  Pullay stress =        0.00 kB
 VOLUME and BASIS-vectors are now :
 -----------------------------------------------------------------------------
  energy-cutoff  :      600.00
  volume of cell :     1499.75
      direct lattice vectors                 reciprocal lattice vectors
     4.425113243  0.003719848 -0.024620543     0.226099448  0.000620195  0.021038140
    -0.048158330 16.414505252  0.033671073     0.000040317  0.060888110  0.016445639
    -1.905837520 -5.575310285 20.646624799     0.000269552 -0.000098558  0.048432334
  length of vectors
     4.425183298 16.414610432 21.470896978     0.227076966  0.063069982  0.048433184

VASP's OUTCAR for polymorph S59, relaxed in r2SCAN+D3(BJ)
  FREE ENERGIE OF THE ION-ELECTRON SYSTEM (eV)
  ---------------------------------------------------
  free  energy   TOTEN  =     -1170.51299892 eV
  energy  without entropy=    -1170.51299892  energy(sigma->0) =    -1170.51299892
 Edisp (eV)   -5.39954
  in kB      -4.27516    -1.48131    -1.29956    -0.04795     0.01906     0.02488
  external pressure =       -2.35 kB  Pullay stress =        0.00 kB
 VOLUME and BASIS-vectors are now :
 -----------------------------------------------------------------------------
  energy-cutoff  :      600.00
  volume of cell :     1501.57
      direct lattice vectors                 reciprocal lattice vectors
     4.418665876 -0.001182424  0.002832368     0.226323818 -0.000645315 -0.017686791
     0.044890882 16.128500321 -0.014026475     0.000025764  0.061989524 -0.014314701
     1.660190746  4.864053768 21.066674170    -0.000030412  0.000041360  0.047461185
  length of vectors
     4.418666942 16.128568893 21.684557016     0.227014779  0.063620849  0.047461212

VASP's OUTCAR for polymorph S59, relaxed in r2SCAN+D4
  FREE ENERGIE OF THE ION-ELECTRON SYSTEM (eV)
  ---------------------------------------------------
  free  energy   TOTEN  =     -1169.34483387 eV
  energy  without entropy=    -1169.34483387  energy(sigma->0) =    -1169.34483387
  Edisp (eV):   -4.15030
  in kB      -1.68777     1.36843     1.33124    -0.05371     0.02399     0.12995
  external pressure =        0.34 kB  Pullay stress =        0.00 kB
 VOLUME and BASIS-vectors are now :
 -----------------------------------------------------------------------------
  energy-cutoff  :      600.00
  volume of cell :     1532.18
      direct lattice vectors                 reciprocal lattice vectors
     4.439486245 -0.004877445 -0.007151494     0.225223303 -0.000433258 -0.017077777
     0.031659798 16.285110613  0.004384391     0.000044428  0.061409549 -0.014302269
     1.616350638  4.934302348 21.191399772     0.000075997 -0.000012852  0.047186150
  length of vectors
     4.439494684 16.285141978 21.818234423     0.225870260  0.063053070  0.047186213

VASP's OUTCAR for polymorph S59, relaxed in r2SCAN+rVV10
  FREE ENERGIE OF THE ION-ELECTRON SYSTEM (eV)
  ---------------------------------------------------
  free  energy   TOTEN  =     -1151.97078108 eV
  energy  without entropy=    -1151.97078108  energy(sigma->0) =    -1151.97078108
  in kB      -4.37360    -1.35915    -1.17546     0.02259     0.00087     0.01378
  external pressure =       -2.30 kB  Pullay stress =        0.00 kB
 VOLUME and BASIS-vectors are now :
 -----------------------------------------------------------------------------
  energy-cutoff  :      600.00
  volume of cell :     1492.28
      direct lattice vectors                 reciprocal lattice vectors
     4.414533226 -0.017226821 -0.000220361     0.226517669 -0.001529398 -0.017599306
     0.111921850 16.084219030  0.042791674     0.000242047  0.062208943 -0.014239995
     1.666302253  4.807166608 21.028944800     0.000001881 -0.000126605  0.047582296
  length of vectors
     4.414566844 16.084665351 21.635663461     0.227205477  0.063818404  0.047582464

VASP's OUTCAR for polymorph S4, relaxed in r2SCAN+D3(BJ)
  FREE ENERGIE OF THE ION-ELECTRON SYSTEM (eV)
  ---------------------------------------------------
  free  energy   TOTEN  =     -1170.59148209 eV
  energy  without entropy=    -1170.59148209  energy(sigma->0) =    -1170.59148209
 Edisp (eV)   -5.48431
  in kB      -3.62101    -0.85664    -0.40538    -0.06251    -0.02677     0.01572
  external pressure =       -1.63 kB  Pullay stress =        0.00 kB
 VOLUME and BASIS-vectors are now :
 -----------------------------------------------------------------------------
  energy-cutoff  :      600.00
  volume of cell :     1480.30
      direct lattice vectors                 reciprocal lattice vectors
     4.413523065  0.003081653 -0.000337587     0.226566334  0.016198102  0.016757341
    -1.188745989 16.594134914  0.032005317    -0.000040934  0.060231064  0.014651762
    -1.142764655 -4.915013927 20.201647964     0.000003851 -0.000095153  0.049477979
  length of vectors
     4.413524154 16.636690022 20.822340249     0.227761916  0.061987554  0.049478071

VASP's OUTCAR for polymorph S4, relaxed in r2SCAN+D4
  FREE ENERGIE OF THE ION-ELECTRON SYSTEM (eV)
  ---------------------------------------------------
  free  energy   TOTEN  =     -1169.40691382 eV
  energy  without entropy=    -1169.40691382  energy(sigma->0) =    -1169.40691382
  Edisp (eV):   -4.19722
  in kB      -3.77889    -1.25593    -0.88119    -0.00747    -0.04919     0.00249
  external pressure =       -1.97 kB  Pullay stress =        0.00 kB
 VOLUME and BASIS-vectors are now :
 -----------------------------------------------------------------------------
  energy-cutoff  :      600.00
  volume of cell :     1515.78
      direct lattice vectors                 reciprocal lattice vectors
     4.430678912  0.005592376 -0.008767436     0.225712744  0.015904408  0.017067483
    -1.183970951 16.787514295  0.014170464    -0.000046266  0.059552489  0.014605104
    -1.188564970 -4.998066815 20.375913124     0.000097153 -0.000034572  0.049074742
  length of vectors
     4.430691116 16.829219358 21.013595462     0.226915165  0.061317291  0.049074850

VASP's OUTCAR for polymorph S4, relaxed in r2SCAN+rVV10
  FREE ENERGIE OF THE ION-ELECTRON SYSTEM (eV)
  ---------------------------------------------------
  free  energy   TOTEN  =     -1152.07516401 eV
  energy  without entropy=    -1152.07516401  energy(sigma->0) =    -1152.07516401
  in kB      -3.52632    -0.67763    -0.21056     0.03037    -0.02128     0.08216
  external pressure =       -1.47 kB  Pullay stress =        0.00 kB
 VOLUME and BASIS-vectors are now :
 -----------------------------------------------------------------------------
  energy-cutoff  :      600.00
  volume of cell :     1472.90
      direct lattice vectors                 reciprocal lattice vectors
     4.407720765  0.002487119  0.001707276     0.226858741  0.016577420  0.016860664
    -1.208091560 16.573273102 -0.040092027    -0.000039743  0.060370676  0.014659209
    -1.141314600 -4.899205952 20.173190234    -0.000019278  0.000118577  0.049598448
  length of vectors
     4.407721797 16.617294422 20.790921629     0.228087661  0.062124975  0.049598594

VASP's OUTCAR for polymorph S35, relaxed in r2SCAN+D3(BJ)
  FREE ENERGIE OF THE ION-ELECTRON SYSTEM (eV)
  ---------------------------------------------------
  free  energy   TOTEN  =     -1170.54935167 eV
  energy  without entropy=    -1170.54935167  energy(sigma->0) =    -1170.54935167
 Edisp (eV)   -5.46466
  in kB      -4.01372    -1.23168    -0.72825     0.12058    -0.10787    -0.05514
  external pressure =       -1.99 kB  Pullay stress =        0.00 kB
 VOLUME and BASIS-vectors are now :
 -----------------------------------------------------------------------------
  energy-cutoff  :      600.00
  volume of cell :     1484.98
      direct lattice vectors                 reciprocal lattice vectors
     4.413004556 -0.012262143 -0.008631770     0.226680616  0.015138983  0.018183177
    -1.099471685 16.408119001  0.045463830     0.000201884  0.060912744  0.016681776
    -1.269716855 -5.609889209 20.499620387     0.000095001 -0.000128717  0.048752051
  length of vectors
     4.413030034 16.444977169 21.291253458     0.227912084  0.063156035  0.048752313

VASP's OUTCAR for polymorph S35, relaxed in r2SCAN+D4
  FREE ENERGIE OF THE ION-ELECTRON SYSTEM (eV)
  ---------------------------------------------------
  free  energy   TOTEN  =     -1169.36902073 eV
  energy  without entropy=    -1169.36902073  energy(sigma->0) =    -1169.36902073
  Edisp (eV):   -4.22786
  in kB      -2.38776     0.03376     0.33191     0.05279     0.06853     0.00675
  external pressure =       -0.67 kB  Pullay stress =        0.00 kB
 VOLUME and BASIS-vectors are now :
 -----------------------------------------------------------------------------
  energy-cutoff  :      600.00
  volume of cell :     1503.93
      direct lattice vectors                 reciprocal lattice vectors
     4.422812976 -0.014534299 -0.019501989     0.226232698  0.015176285  0.018682079
    -1.110230301 16.516719002  0.027189880     0.000272547  0.060535549  0.016694929
    -1.319796925 -5.672609904 20.590340572     0.000213915 -0.000065564  0.048562111
  length of vectors
     4.422879853 16.554013327 21.398188987     0.227509502  0.062796080  0.048562626

VASP's OUTCAR for polymorph S9, relaxed in r2SCAN+D3(BJ)
  FREE ENERGIE OF THE ION-ELECTRON SYSTEM (eV)
  ---------------------------------------------------
  free  energy   TOTEN  =     -1170.56274386 eV
  energy  without entropy=    -1170.56274386  energy(sigma->0) =    -1170.56274386
 Edisp (eV)   -5.47212
  in kB      -3.74696    -0.85282    -0.61852    -0.08937    -0.01280     0.02877
  external pressure =       -1.74 kB  Pullay stress =        0.00 kB
 VOLUME and BASIS-vectors are now :
 -----------------------------------------------------------------------------
  energy-cutoff  :      600.00
  volume of cell :     1482.43
      direct lattice vectors                 reciprocal lattice vectors
     4.412961837  0.000158731  0.001559014     0.226612943 -0.001405790 -0.021837140
     0.098997506 16.224933097 -0.017160063     0.000003296  0.061617012 -0.015604600
     2.027183033  5.242056939 20.699445591    -0.000017065  0.000051187  0.048299181
  length of vectors
     4.412962116 16.225244189 21.448908592     0.227667000  0.063562251  0.048299211

VASP's OUTCAR for polymorph S9, relaxed in r2SCAN+D4
  FREE ENERGIE OF THE ION-ELECTRON SYSTEM (eV)
  ---------------------------------------------------
  free  energy   TOTEN  =     -1169.38046100 eV
  energy  without entropy=    -1169.38046100  energy(sigma->0) =    -1169.38046100
  Edisp (eV):   -4.19431
  in kB      -3.99503    -1.23613    -1.07985    -0.11747    -0.04439    -0.00517
  external pressure =       -2.10 kB  Pullay stress =        0.00 kB
 VOLUME and BASIS-vectors are now :
 -----------------------------------------------------------------------------
  energy-cutoff  :      600.00
  volume of cell :     1515.91
      direct lattice vectors                 reciprocal lattice vectors
     4.431652441 -0.003366374  0.001475757     0.225655787 -0.001200977 -0.021726866
     0.086478632 16.441854128 -0.010672804     0.000051372  0.060810024 -0.015554635
     2.031150455  5.319128535 20.801560263    -0.000015983  0.000031285  0.048066878
  length of vectors
     4.431653965 16.442085015 21.566724598     0.226702522  0.062767893  0.048066890

VASP's OUTCAR for polymorph S9, relaxed in r2SCAN+rVV10
  FREE ENERGIE OF THE ION-ELECTRON SYSTEM (eV)
  ---------------------------------------------------
  free  energy   TOTEN  =     -1152.03864246 eV
  energy  without entropy=    -1152.03864246  energy(sigma->0) =    -1152.03864246
  in kB      -4.50882    -1.31289    -0.99878    -0.07743     0.08398     0.01071
  external pressure =       -2.27 kB  Pullay stress =        0.00 kB
 VOLUME and BASIS-vectors are now :
 -----------------------------------------------------------------------------
  energy-cutoff  :      600.00
  volume of cell :     1478.41
      direct lattice vectors                 reciprocal lattice vectors
     4.414241238  0.006420539 -0.007276585     0.226504441 -0.001013091 -0.022161318
     0.074922799 16.198609807  0.025254564    -0.000115535  0.061758540 -0.015594645
     2.046777587  5.225892480 20.680625283     0.000079838 -0.000075774  0.048365684
  length of vectors
     4.414251905 16.198802761 21.428661013     0.227588252  0.063697124  0.048365809

VASP's OUTCAR for polymorph S65, relaxed in r2SCAN+D3(BJ)
  FREE ENERGIE OF THE ION-ELECTRON SYSTEM (eV)
  ---------------------------------------------------
  free  energy   TOTEN  =     -1170.56596978 eV
  energy  without entropy=    -1170.56596978  energy(sigma->0) =    -1170.56596978
 Edisp (eV)   -5.38868
  in kB      -3.44934    -0.64119    -0.48914     0.03720    -0.01927    -0.13312
  external pressure =       -1.53 kB  Pullay stress =        0.00 kB
 VOLUME and BASIS-vectors are now :
 -----------------------------------------------------------------------------
  energy-cutoff  :      600.00
  volume of cell :     1504.88
      direct lattice vectors                 reciprocal lattice vectors
     4.410949580 -0.003730772  0.003025636     0.226701503  0.009932574  0.022526834
    -0.715235180 16.319291799  0.002322549     0.000040768  0.061276661  0.016123744
    -1.836277029 -5.499353175 20.904379921    -0.000032817 -0.000008246  0.047831813
  length of vectors
     4.410952196 16.334957960 21.693498993     0.228034396  0.063362496  0.047831825

VASP's OUTCAR for polymorph S65, relaxed in r2SCAN+D4
  FREE ENERGIE OF THE ION-ELECTRON SYSTEM (eV)
  ---------------------------------------------------
  free  energy   TOTEN  =     -1169.40245703 eV
  energy  without entropy=    -1169.40245703  energy(sigma->0) =    -1169.40245703
  Edisp (eV):   -4.15645
  in kB      -3.39966    -0.70908    -0.59009     0.02462     0.00335    -0.16079
  external pressure =       -1.57 kB  Pullay stress =        0.00 kB
 VOLUME and BASIS-vectors are now :
 -----------------------------------------------------------------------------
  energy-cutoff  :      600.00
  volume of cell :     1529.96
      direct lattice vectors                 reciprocal lattice vectors
     4.427309509 -0.003421494  0.004949888     0.225853463  0.009849057  0.022326228
    -0.716693312 16.450392073 -0.006861356     0.000029008  0.060796795  0.016079100
    -1.834424437 -5.555101588 21.007741875    -0.000053207  0.000017536  0.047601490
  length of vectors
     4.427313598 16.465998170 21.807097133     0.227167892  0.062887110  0.047601523
